# A search for the easiest hydrolysis for F1-1: RbMg2Tl4HgI10

Its self-consistent runs, the preliminary ones and those for corrections included. Energies and band edges depend on the cutoff and k-points, and different programs and functionals share no zero
| Program | Functional | Cutoff (eV) | Cell | Å³/atom | k-points | Energy (eV) | Pressure (GPa) | Largest force (eV/Å) |
| --- | --- | --- | --- | --- | --- | --- | --- | --- |
| VASP | r2scan+rvv10 (spin) | 500 | Hg2I2 | 38.047 | 8 | −147.15864 |  | 0.0830 |
| VASP | r2scan+rvv10 | 600 | Hg2I2 | 35.786 | 6 | −147.21020 | −0.031 | 0.0011 |
| VASP | r2scan+rvv10 | 600 | Hg2I2 | 35.786 | 20 | −147.23502 | −0.047 | 0.0336 |
| VASP | r2scan+rvv10 (spin) | 500 | Rb4Mg4I12 | 38.089 | 5 | −400.24594 |  | 0.0446 |
| VASP | r2scan+rvv10 | 600 | Rb4Mg4I12 | 37.175 | 4 | −400.28559 | 0.005 | 0.0042 |
| VASP | r2scan+rvv10 | 600 | Rb4Mg4I12 | 37.175 | 14 | −400.29564 | −0.006 | 0.0042 |
| VASP | r2scan+rvv10 (spin) | 500 | Tl8Mg2I12 | 38.401 | 4 | −739.97210 |  | 0.0700 |
| VASP | r2scan+rvv10 | 600 | Tl8Mg2I12 | 36.586 | 3 | −740.09850 | 0.022 | 0.0115 |
| VASP | r2scan+rvv10 | 600 | Tl8Mg2I12 | 36.586 | 9 | −740.14192 | −0.019 | 0.0382 |
| VASP | r2scan+rvv10 (spin) | 500 | Tl8Hg2I12 | 38.517 | 4 | −824.30363 |  | 0.1247 |
| VASP | r2scan+rvv10 | 600 | Tl8Hg2I12 | 37.020 | 3 | −824.35191 | 0.046 | 0.0300 |
| VASP | r2scan+rvv10 | 600 | Tl8Hg2I12 | 37.020 | 9 | −824.46709 | −0.034 | 0.0421 |
| VASP | r2scan+rvv10 (spin) | 500 | Rb8Mg2I12 | 44.850 | 4 | −461.84681 |  | 0.0264 |
| VASP | r2scan+rvv10 | 600 | Rb8Mg2I12 | 43.267 | 2 | −461.90608 | 0.022 | 0.0085 |
| VASP | r2scan+rvv10 | 600 | Rb8Mg2I12 | 43.267 | 6 | −461.91728 | 0.013 | 0.0071 |
| VASP | r2scan+rvv10 (spin) | 500 | Mg4Tl4I12 | 36.178 | 5 | −539.10993 |  | 0.0455 |
| VASP | r2scan+rvv10 | 600 | Mg4Tl4I12 | 35.036 | 4 | −539.16851 | 0.041 | 0.0116 |
| VASP | r2scan+rvv10 | 600 | Mg4Tl4I12 | 35.036 | 14 | −539.17511 | 0.021 | 0.0189 |
| VASP | r2scan+rvv10 | 600 | O1H2 | 650.000 | 1 | −15.06425 | −0.002 | 0.0013 |
| VASP | r2scan+rvv10 | 600 | O1H2 | 650.000 | 1 | −15.06427 | −0.002 | 0.0012 |
| VASP | r2scan+rvv10 | 600 | H1I1 | 975.000 | 1 | −27.42245 | 0.003 | 0.0047 |
| VASP | r2scan+rvv10 | 600 | H1I1 | 975.000 | 1 | −27.42405 | −0.000 | 0.0124 |
| VASP | r2scan+rvv10 (spin) | 500 | Mg1H2O2 | 7.979 | 24 | −31.93443 |  | 0.1479 |
| VASP | r2scan+rvv10 | 600 | Mg1H2O2 | 7.792 | 17 | −31.94850 | 0.012 | 0.0091 |
| VASP | r2scan+rvv10 | 600 | Mg1H2O2 | 7.792 | 80 | −31.94888 | −0.108 | 0.0090 |
| VASP | r2scan+rvv10 (spin) | 500 | Rb8Hg2I12 | 43.030 | 4 | −546.18133 |  | 0.1006 |
| VASP | r2scan+rvv10 | 600 | Rb8Hg2I12 | 41.771 | 3 | −546.21779 | 0.033 | 0.0171 |
| VASP | r2scan+rvv10 | 600 | Rb8Hg2I12 | 41.771 | 9 | −546.26815 | 0.005 | 0.0394 |
